# Optical properties: KAsPo3, polymorph S8

The nominal charges in KAsPo3 are K +1, As +5 and Po -2.

Optical properties of KAsPo3 in polymorph S8
Structure: S8 (P1), 60 atoms
Method: independent electrons in r²SCAN+rVV10, with an assumed damping of 0.1 eV
Left out: excitons, local fields (not in the ±; a field response has them), transitions that need a phonon, spin–orbit coupling in the spectrum, bands over 21 eV up, off-diagonal parts between bands



VASP, squared plasma energy along x, y, z (eV²; no gap; filling smeared by 0.2 eV; no spin)
2×2×2: 0.000, 0.000, 0.000
3×2×2: 9.677, 4.457, 19.591
3×3×2: 9.767, 4.450, 19.306
mean without 2×2×2, where symmetry cancels every velocity: 9.722, 4.454, 19.449
used in its place: principal plasma energies from a separate interpolation of the bands in BoltzTraP2 (their errors aren't in the ± below), along their own axes: 0.460 eV along (0.58, 0.81, 0.08), 0.646 eV along (0.58, -0.48, 0.65) and 5.166 eV along (-0.57, 0.33, 0.75)

First and highest prominent peaks of the mean ε₂ between bands from 0.3 to 10 eV
0.54 eV: 44.60
6.24 eV: 5.15

Highest prominent peak of the loss function below 21 eV
13.5 eV: 1.71

Colour of reflected daylight (CIELAB)
L* 68, a* 2, b* 0

Values (of the mean spectrum of three close k-meshes; ± is their scatter, and at least the last digit; the count along a₃ wasn't varied)
Plasma energy of the free electrons, as a root mean square (eV): 3.02
Least principal plasma energy (eV): 0.46
Greatest principal plasma energy (eV): 5.17
Plasma edge along x, where ε₁ first rises through zero (eV): 0.89 ± 0.01
Plasma edge along y, where ε₁ first rises through zero (eV): 0.21 ± 0.03
Plasma edge along z, where ε₁ first rises through zero (eV): 5.82 ± 4.23
Reflectance at 193 nm (%): 32.0 ± 0.2
Reflectance at 450 nm (%): 39.1 ± 0.7
Reflectance at 589 nm (%): 38.9 ± 0.1
Reflectance at 1550 nm (%): 63.6 ± 2.3




| Axis | First (eV) | Added to ε₁ at the new edge | With the higher bands (eV) | Lower by |
| --- | --- | --- | --- | --- |
| z | 5.82 | 0.078 | 5.69 | 2% |

Wall time and hardware
Rough PBE steps, only to start the orbitals (for the spectrum), in VASP at 600 eV, 60 atoms of S8 (P1), 14 k-points, 525 bands: 3544 s on 30 CPU cores (AMD EPYC)
r²SCAN+rVV10, self-consistent (for the spectrum), in VASP at 600 eV, 60 atoms of S8 (P1), 14 k-points, 525 bands: 5313 s on 30 CPU cores (AMD EPYC)
r²SCAN+rVV10, dielectric function at the held density (for the spectrum; 2 runs of its k-mesh series together), in VASP at 600 eV, 60 atoms of S8 (P1), 8 k-points, 1080 bands: 4118 s on 30 CPU cores (AMD EPYC)
r²SCAN+rVV10, dielectric function at the held density (for the spectrum), in VASP at 600 eV, 60 atoms of S8 (P1), 10 k-points, 1080 bands: 2414 s on 30 CPU cores (AMD EPYC)

Further known sources of error: the limited number of empty bands.
